# Optical properties: LuTa3SeBr22, polymorph S6

The nominal charges in LuTa3SeBr22 are Lu +3, Ta +5, Se +4 and Br -1.

Optical properties of LuTa3SeBr22 in polymorph S6
Structure: S6 (P1), 27 atoms
Method: independent electrons in r²SCAN+rVV10, shifted by 0.68 eV to HSE06's gap
Left out: excitons, local fields (not in the ±; a field response has them), transitions that need a phonon, spin–orbit coupling in the spectrum, bands over 25 eV up


VASP, static dielectric tensor before the shift
     E(ev)        X           Y           Z          XY          YZ          ZX
    0.000000    5.848974    5.521798    5.243255   -0.257543   -0.086278    0.092234

VASP, HSE06's levels at the band edges (eV)
 k-point     6 :       0.0000    0.5000    0.0000
  band No.  band energies     occupation
    111      -0.6198      2.00000
    112      -0.5905      2.00000
    113       2.0855      0.00000
    114       2.4529      0.00000

Direct transitions in r²SCAN+rVV10, with oscillator strengths f along x, y, z
lowest: 1.991 eV at (0, 0.5, 0), (Br p 100%) → (Se p 47% and Br p 45%), f = 0.0003, 0.0040, 0.0014
lowest with f ≥ 0.05: 2.194 eV at (0, 0.5, 0), (Br p 98%) → (Se p 47% and Br p 45%), f = 0.0667, 0.0121, 0.0013

First and highest prominent peaks of the mean ε₂ below 13 eV
3.94 eV: 8.13, Br p → Ta d 52% and Br p → Br p 28%
8.34 eV: 3.35, Br p → Ta d 26% and Br p → Lu d 22%
10.26 eV: 3.99, Br p → Br d 30% and Br p → Br p 23%

Highest prominent peak of the loss function below 25 eV
23.3 eV: 2.72
the last 2 eV aren't reliable (no local fields, and the bands are running out)

Colour of daylight after 10 µm (CIELAB)
after the shift: L* 100, a* -16, b* 34
with no shift: L* 51, a* 80, b* 87

Values (± is the change between k-meshes, and at least the last digit)
Gap in r²SCAN+rVV10 (eV): 1.99
Gap in HSE06 (eV): 2.68 ± 0.01
Least direct gap after the shift (eV): 2.68 ± 0.01
Gap in HSE06 with r²SCAN's spin–orbit change (eV): 2.64 ± 0.01
Mean electronic permittivity after the shift: 4.99 ± 0.08
Most that the missing bands could add to it, by the sum rule: 0.06
Mean permittivity with no shift: 5.54
Mean index at 589 nm: 2.425 ± 0.020
Birefringence at 589 nm without local fields: 0.219 ± 0.006
Abbe number: 7 ± 1
Energy at which absorption first reaches 1 per µm (eV): 2.90 ± 0.02
Absorption 0.5 eV above the least direct gap (1/µm): 10.1 ± 1.7
Exciton's radius in the hydrogen model (Å): 1.7 (under the model's least radius, 8; binding: no value)
Ideal solar efficiency of a 500 nm film (%): 5.7 ± 0.4
Solar limit of a perfect absorber with the same gap (%): 9.3 ± 0.1



Wall time and hardware
Rough PBE steps, only to start the orbitals (for the spectrum), in VASP at 600 eV, 27 atoms of S6 (P1), 20 k-points, 140 bands: 297 s on 16 CPU cores (AMD EPYC)
r²SCAN+rVV10, self-consistent (for the spectrum), in VASP at 600 eV, 27 atoms of S6 (P1), 20 k-points, 140 bands: 504 s on 16 CPU cores (AMD EPYC)
r²SCAN+rVV10, dielectric function at the held density (for the spectrum), in VASP at 600 eV, 27 atoms of S6 (P1), 5 k-points, 368 bands: 246 s on 16 CPU cores (AMD EPYC)
r²SCAN+rVV10, dielectric function at the held density (for the spectrum), in VASP at 600 eV, 27 atoms of S6 (P1), 20 k-points, 368 bands: 826 s on 16 CPU cores (AMD EPYC)
r²SCAN+rVV10, dipoles at single k-points at the held density (for the spectrum), in VASP at 600 eV, 27 atoms of S6 (P1), 2 k-points, 160 bands: 103 s on 16 CPU cores (AMD EPYC)
Rough PBE steps, only to start the orbitals (for HSE06's gap), in VASP at 500 eV, 27 atoms of S6 (P1), 5 k-points, 137 bands: 72 s on 16 CPU cores (AMD EPYC)
r²SCAN, self-consistent (for HSE06's gap), in VASP at 500 eV, 27 atoms of S6 (P1), 5 k-points, 137 bands: 118 s on 16 CPU cores (AMD EPYC)
r²SCAN, continued with the band edges' points (for HSE06's gap), in VASP at 500 eV, 27 atoms of S6 (P1), 6 k-points, 138 bands: 112 s on 16 CPU cores (AMD EPYC)
HSE06, self-consistent from converged r²SCAN orbitals (for HSE06's gap), in VASP at 500 eV, 27 atoms of S6 (P1), 6 k-points, 128 bands: 1862 s on 16 CPU cores (AMD EPYC)
Rough PBE steps, only to start the orbitals (for the error bar of HSE06's gap), in VASP at 500 eV, 27 atoms of S6 (P1), 4 k-points, 137 bands: 60 s on 16 CPU cores (AMD EPYC)
r²SCAN, self-consistent (for the error bar of HSE06's gap), in VASP at 500 eV, 27 atoms of S6 (P1), 4 k-points, 137 bands: 97 s on 16 CPU cores (AMD EPYC)
r²SCAN, continued with the band edges' points (for the error bar of HSE06's gap), in VASP at 500 eV, 27 atoms of S6 (P1), 4 k-points, 137 bands: 105 s on 16 CPU cores (AMD EPYC)
HSE06, self-consistent from converged r²SCAN orbitals (for the error bar of HSE06's gap), in VASP at 500 eV, 27 atoms of S6 (P1), 4 k-points, 128 bands: 725 s on 16 CPU cores (AMD EPYC)
Rough PBE steps, only to start the orbitals (for the spin–orbit change), in VASP at 500 eV, 27 atoms of S6 (P1), 4 k-points, 137 bands: 51 s on 16 CPU cores (AMD EPYC)
r²SCAN, self-consistent (for the spin–orbit change), in VASP at 500 eV, 27 atoms of S6 (P1), 4 k-points, 137 bands: 75 s on 16 CPU cores (AMD EPYC)
r²SCAN, continued with the band edges' points (for the spin–orbit change), in VASP at 500 eV, 27 atoms of S6 (P1), 4 k-points, 137 bands: 80 s on 16 CPU cores (AMD EPYC)
Rough PBE steps, only to start the orbitals of spinors (for the spin–orbit change), in VASP at 500 eV, 27 atoms of S6 (P1), 4 k-points, 274 bands: 184 s on 16 CPU cores (AMD EPYC)
r²SCAN with spin–orbit coupling, self-consistent (for the spin–orbit change), in VASP at 500 eV, 27 atoms of S6 (P1), 4 k-points, 274 bands: 287 s on 16 CPU cores (AMD EPYC)
r²SCAN with spin–orbit coupling, continued with the band edges' points (for the spin–orbit change), in VASP at 500 eV, 27 atoms of S6 (P1), 4 k-points, 274 bands: 280 s on 16 CPU cores (AMD EPYC)

Further known sources of error: the limited number of empty bands.
